# A search for the first reaction for F1-1: K6Rb6Tl6Hg7Au7F32

Its self-consistent runs, the preliminary ones and those for corrections included. Energies and band edges depend on the program, functional, cutoff and k-points
| Program | Functional | Cutoff (eV) | Cell | Å³/atom | k-points | Energy (eV) | Pressure (GPa) | Largest force (eV/Å) |
| --- | --- | --- | --- | --- | --- | --- | --- | --- |
| VASP | r2scan+rvv10 (spin) | 500 | Hg10Au12 | 20.494 | 6 | −1080.06531 |  | 0.0556 |
| VASP | r2scan+rvv10 | 600 | Hg10Au12 | 19.959 | 6 | −1080.37821 | 0.065 | 0.0091 |
| VASP | r2scan+rvv10 (spin) | 500 | Hg10Au12 | 19.959 | 15 | −1080.23804 |  | 0.0231 |
| VASP | r2scan+rvv10 | 500 | Hg10Au12 | 19.959 | 15 | −1080.23803 |  | 0.0203 |
| VASP | r2scan+rvv10 | 600 | Hg10Au12 | 19.959 | 21 | −1080.43556 | 0.022 | 0.0269 |
| VASP | r2scan+rvv10 (spin) | 500 | Hg2F2 | 18.699 | 12 | −108.46043 |  | 0.0770 |
| VASP | r2scan+rvv10 | 600 | Hg2F2 | 17.848 | 9 | −108.48273 | −0.116 | 0.0014 |
| VASP | r2scan+rvv10 | 600 | Hg2F2 | 17.848 | 34 | −108.48373 | 0.029 | 0.0025 |
| VASP | r2scan+rvv10 (spin) | 500 | Tl4F4 | 21.584 | 12 | −236.75973 |  | 0.0408 |
| VASP | r2scan+rvv10 | 600 | Tl4F4 | 20.552 | 10 | −236.77551 | −0.010 | 0.0044 |
| VASP | r2scan+rvv10 | 600 | Tl4F4 | 20.552 | 30 | −236.77499 | −0.029 | 0.0035 |
| VASP | r2scan+rvv10 (spin) | 500 | K8Tl4F20 | 15.714 | 6 | −416.19627 |  | 0.0569 |
| VASP | r2scan+rvv10 | 600 | K8Tl4F20 | 15.334 | 5 | −416.13934 | 0.049 | 0.0068 |
| VASP | r2scan+rvv10 | 600 | K8Tl4F20 | 15.334 | 16 | −416.14066 | 0.013 | 0.0072 |
| VASP | r2scan+rvv10 (spin) | 500 | K2Rb4Tl2F12 | 19.574 | 8 | −272.55321 |  | 0.0869 |
| VASP | r2scan+rvv10 | 600 | K2Rb4Tl2F12 | 19.142 | 5 | −272.49736 | −0.005 | 0.0040 |
| VASP | r2scan+rvv10 | 600 | K2Rb4Tl2F12 | 19.142 | 22 | −272.49731 | 0.004 | 0.0039 |
| VASP | r2scan+rvv10 (spin) | 500 | Hg4O4 | 16.745 | 16 | −221.33204 |  | 0.0650 |
| VASP | r2scan+rvv10 | 600 | Hg4O4 | 16.084 | 10 | −221.40338 | 0.040 | 0.0021 |
| VASP | r2scan+rvv10 | 600 | Hg4O4 | 16.084 | 36 | −221.39152 | 0.082 | 0.0040 |
| VASP | r2scan+rvv10 (spin) | 500 | Rb8Tl4F20 | 17.483 | 6 | −477.07802 |  | 0.0602 |
| VASP | r2scan+rvv10 | 600 | Rb8Tl4F20 | 17.193 | 5 | −477.03408 | 0.002 | 0.0112 |
| VASP | r2scan+rvv10 | 600 | Rb8Tl4F20 | 17.193 | 12 | −477.03624 | −0.029 | 0.0105 |
| VASP | r2scan+rvv10 (spin) | 500 | F4O4Tl4 | 13.442 | 12 | −262.06755 |  | 0.0939 |
| VASP | r2scan+rvv10 | 600 | F4O4Tl4 | 13.261 | 12 | −262.11063 | 0.107 | 0.0060 |
| VASP | r2scan+rvv10 | 600 | F4O4Tl4 | 13.261 | 30 | −262.11156 | 0.075 | 0.0079 |
| VASP | r2scan+rvv10 (spin) | 500 | Rb4Tl4F12 | 20.458 | 6 | −356.48359 |  | 0.0583 |
| VASP | r2scan+rvv10 | 600 | Rb4Tl4F12 | 20.019 | 5 | −356.46830 | −0.015 | 0.0134 |
| VASP | r2scan+rvv10 | 600 | Rb4Tl4F12 | 20.019 | 22 | −356.46505 | −0.028 | 0.0159 |
| VASP | r2scan+rvv10 (spin) | 500 | K2Tl6F12 | 19.442 | 8 | −410.09152 |  | 0.0449 |
| VASP | r2scan+rvv10 | 600 | K2Tl6F12 | 18.894 | 5 | −410.11194 | 0.009 | 0.0089 |
| VASP | r2scan+rvv10 | 600 | K2Tl6F12 | 18.894 | 22 | −410.11149 | −0.009 | 0.0101 |
| VASP | r2scan+rvv10 (spin) | 500 | Rb6Tl2F12 | 20.569 | 6 | −287.55920 |  | 0.0358 |
| VASP | r2scan+rvv10 | 600 | Rb6Tl2F12 | 20.197 | 5 | −287.52658 | −0.018 | 0.0075 |
| VASP | r2scan+rvv10 | 600 | Rb6Tl2F12 | 20.197 | 22 | −287.52649 | 0.004 | 0.0072 |
